# A comparison of methods: Er3Al4O4F13

The nominal charges in Er3Al4O4F13 are Er +3, Al +3, O -2 and F -1.

VASP's OUTCAR for polymorph S2, relaxed in r2SCAN+D3(BJ)
  FREE ENERGIE OF THE ION-ELECTRON SYSTEM (eV)
  ---------------------------------------------------
  free  energy   TOTEN  =      -578.69855606 eV
  energy  without entropy=     -578.69855606  energy(sigma->0) =     -578.69855606
 Edisp (eV)   -3.09671
  in kB      -3.23163    -3.17273    -3.09505    -0.01560     0.05306    -0.02602
  external pressure =       -3.17 kB  Pullay stress =        0.00 kB
 VOLUME and BASIS-vectors are now :
 -----------------------------------------------------------------------------
  energy-cutoff  :      600.00
  volume of cell :      584.55
      direct lattice vectors                 reciprocal lattice vectors
     5.049210842 -0.000013587  0.000790411     0.198044390  0.021560733  0.041003298
    -1.061585687  9.721017719  0.015823670    -0.000000924  0.102857297  0.007672727
    -2.368610994 -0.888262151 11.907376439    -0.000013145 -0.000138118  0.083968638
  length of vectors
     5.049210904  9.778824063 12.173123730     0.203390551  0.103143077  0.083968752

VASP's OUTCAR for polymorph S2, relaxed in r2SCAN+D4
  FREE ENERGIE OF THE ION-ELECTRON SYSTEM (eV)
  ---------------------------------------------------
  free  energy   TOTEN  =      -578.21821119 eV
  energy  without entropy=     -578.21821119  energy(sigma->0) =     -578.21821119
  Edisp (eV):   -2.60816
  in kB      -3.30829    -3.23053    -3.11466    -0.02442     0.06947    -0.03118
  external pressure =       -3.22 kB  Pullay stress =        0.00 kB
 VOLUME and BASIS-vectors are now :
 -----------------------------------------------------------------------------
  energy-cutoff  :      600.00
  volume of cell :      586.30
      direct lattice vectors                 reciprocal lattice vectors
     5.051082156  0.000562270  0.001558665     0.197962370  0.021498304  0.040879715
    -1.060871363  9.727355772  0.021794671    -0.000013785  0.102784344  0.007593260
    -2.367786192 -0.881638261 11.929786907    -0.000025839 -0.000190587  0.083804581
  length of vectors
     5.051082427  9.785058680 12.194404992     0.203279188  0.103064442  0.083804801

VASP's OUTCAR for polymorph S2, relaxed in r2SCAN+rVV10
  FREE ENERGIE OF THE ION-ELECTRON SYSTEM (eV)
  ---------------------------------------------------
  free  energy   TOTEN  =      -565.38482642 eV
  energy  without entropy=     -565.38482642  energy(sigma->0) =     -565.38482642
  in kB      -2.62580    -2.56353    -2.89333    -0.19983     0.05082     0.01892
  external pressure =       -2.69 kB  Pullay stress =        0.00 kB
 VOLUME and BASIS-vectors are now :
 -----------------------------------------------------------------------------
  energy-cutoff  :      600.00
  volume of cell :      581.91
      direct lattice vectors                 reciprocal lattice vectors
     5.047876520 -0.009134290 -0.005623289     0.198187322  0.021325337  0.040961762
    -1.043717246  9.712306697 -0.006510673     0.000195033  0.102988330  0.007784797
    -2.358244708 -0.893155091 11.875002661     0.000093957  0.000066564  0.084234173
  length of vectors
     5.047887917  9.768228573 12.139799517     0.203496562  0.103282318  0.084234251

VASP's OUTCAR for polymorph S1, relaxed in r2SCAN+D3(BJ)
  FREE ENERGIE OF THE ION-ELECTRON SYSTEM (eV)
  ---------------------------------------------------
  free  energy   TOTEN  =      -289.54592672 eV
  energy  without entropy=     -289.54592672  energy(sigma->0) =     -289.54592672
 Edisp (eV)   -1.69141
  in kB      -2.92127    -3.09576    -3.00529     0.09916     0.00397    -0.09024
  external pressure =       -3.01 kB  Pullay stress =        0.00 kB
 VOLUME and BASIS-vectors are now :
 -----------------------------------------------------------------------------
  energy-cutoff  :      600.00
  volume of cell :      267.60
      direct lattice vectors                 reciprocal lattice vectors
     4.742244767  0.002437638 -0.000428349     0.210869080 -0.007878761 -0.061666432
     0.269433911  7.186874420  0.003107282    -0.000073807  0.139156211 -0.025207207
     2.349527529  1.423645520  7.852345713     0.000011532 -0.000055496  0.127357091
  length of vectors
     4.742245413  7.191923819  8.319037167     0.219842199  0.141420860  0.127357104

VASP's OUTCAR for polymorph S1, relaxed in r2SCAN+D4
  FREE ENERGIE OF THE ION-ELECTRON SYSTEM (eV)
  ---------------------------------------------------
  free  energy   TOTEN  =      -289.26610631 eV
  energy  without entropy=     -289.26610631  energy(sigma->0) =     -289.26610631
  Edisp (eV):   -1.40772
  in kB      -2.75615    -3.04968    -2.91629     0.11656     0.00238    -0.19681
  external pressure =       -2.91 kB  Pullay stress =        0.00 kB
 VOLUME and BASIS-vectors are now :
 -----------------------------------------------------------------------------
  energy-cutoff  :      600.00
  volume of cell :      268.25
      direct lattice vectors                 reciprocal lattice vectors
     4.749074557  0.004046939 -0.000926969     0.210562075 -0.007930869 -0.061600748
     0.272261474  7.189230093  0.005050271    -0.000123475  0.139119351 -0.025228423
     2.352566674  1.427042825  7.857755697     0.000024919 -0.000090349  0.127271749
  length of vectors
     4.749076372  7.194385390  8.325583810     0.219531179  0.141388410  0.127271783

VASP's OUTCAR for polymorph S1, relaxed in r2SCAN+rVV10
  FREE ENERGIE OF THE ION-ELECTRON SYSTEM (eV)
  ---------------------------------------------------
  free  energy   TOTEN  =      -282.96960758 eV
  energy  without entropy=     -282.96960758  energy(sigma->0) =     -282.96960758
  in kB      -2.85553    -2.44854    -2.53535    -0.29606    -0.16035    -0.27042
  external pressure =       -2.61 kB  Pullay stress =        0.00 kB
 VOLUME and BASIS-vectors are now :
 -----------------------------------------------------------------------------
  energy-cutoff  :      600.00
  volume of cell :      266.62
      direct lattice vectors                 reciprocal lattice vectors
     4.729168489 -0.005222964  0.008053923     0.211549273 -0.008054636 -0.061364215
     0.272936835  7.184288130 -0.002073450     0.000196645  0.139177889 -0.025211036
     2.331235275  1.418776366  7.850559156    -0.000216977  0.000045022  0.127435757
  length of vectors
     4.729178231  7.189471104  8.311369523     0.220416739  0.141442991  0.127435950

VASP's OUTCAR for polymorph S3, relaxed in r2SCAN+D3(BJ)
  FREE ENERGIE OF THE ION-ELECTRON SYSTEM (eV)
  ---------------------------------------------------
  free  energy   TOTEN  =      -289.52943083 eV
  energy  without entropy=     -289.52943083  energy(sigma->0) =     -289.52943083
 Edisp (eV)   -1.70984
  in kB      -3.08810    -3.25768    -3.20349     0.08415    -0.01915    -0.02377
  external pressure =       -3.18 kB  Pullay stress =        0.00 kB
 VOLUME and BASIS-vectors are now :
 -----------------------------------------------------------------------------
  energy-cutoff  :      600.00
  volume of cell :      264.81
      direct lattice vectors                 reciprocal lattice vectors
     4.714249294  0.002975342 -0.000426669     0.212122347 -0.007503605 -0.057888970
     0.255660662  7.225848850  0.000197396    -0.000089072  0.138395717 -0.019060132
     2.159412467  1.072009181  7.773772973     0.000011645 -0.000003926  0.128634971
  length of vectors
     4.714250252  7.230370255  8.139030171     0.220007562  0.139702080  0.128634972

VASP's OUTCAR for polymorph S3, relaxed in r2SCAN+D4
  FREE ENERGIE OF THE ION-ELECTRON SYSTEM (eV)
  ---------------------------------------------------
  free  energy   TOTEN  =      -289.24365522 eV
  energy  without entropy=     -289.24365522  energy(sigma->0) =     -289.24365522
  Edisp (eV):   -1.42098
  in kB      -2.95951    -3.18764    -3.12935     0.09459    -0.03191    -0.05172
  external pressure =       -3.09 kB  Pullay stress =        0.00 kB
 VOLUME and BASIS-vectors are now :
 -----------------------------------------------------------------------------
  energy-cutoff  :      600.00
  volume of cell :      265.33
      direct lattice vectors                 reciprocal lattice vectors
     4.718817425  0.003604928 -0.001396454     0.211906144 -0.007534642 -0.057829486
     0.256870251  7.230959340 -0.000869873    -0.000111284  0.138295900 -0.019035143
     2.160045256  1.071955957  7.775446264     0.000038045  0.000014119  0.128597466
  length of vectors
     4.718819008  7.235520441  8.140789254     0.219784518  0.139599803  0.128597472

VASP's OUTCAR for polymorph S3, relaxed in r2SCAN+rVV10
  FREE ENERGIE OF THE ION-ELECTRON SYSTEM (eV)
  ---------------------------------------------------
  free  energy   TOTEN  =      -282.96530034 eV
  energy  without entropy=     -282.96530034  energy(sigma->0) =     -282.96530034
  in kB      -2.59769    -2.52895    -2.95145    -0.11850     0.17329    -0.08706
  external pressure =       -2.69 kB  Pullay stress =        0.00 kB
 VOLUME and BASIS-vectors are now :
 -----------------------------------------------------------------------------
  energy-cutoff  :      600.00
  volume of cell :      264.03
      direct lattice vectors                 reciprocal lattice vectors
     4.703946537  0.000289973 -0.002324395     0.212559249 -0.007435078 -0.057998732
     0.250095684  7.219539700 -0.008925898    -0.000018036  0.138489844 -0.019222894
     2.158496426  1.079108405  7.772327215     0.000063547  0.000156821  0.128622172
  length of vectors
     4.703947120  7.223875761  8.138344555     0.220455364  0.139817585  0.128622283

VASP's OUTCAR for polymorph S10, relaxed in r2SCAN+D3(BJ)
  FREE ENERGIE OF THE ION-ELECTRON SYSTEM (eV)
  ---------------------------------------------------
  free  energy   TOTEN  =      -578.50052223 eV
  energy  without entropy=     -578.50052223  energy(sigma->0) =     -578.50052223
 Edisp (eV)   -3.04465
  in kB      -3.53058    -3.53377    -3.68731    -0.02121     0.03348    -0.02381
  external pressure =       -3.58 kB  Pullay stress =        0.00 kB
 VOLUME and BASIS-vectors are now :
 -----------------------------------------------------------------------------
  energy-cutoff  :      600.00
  volume of cell :      593.47
      direct lattice vectors                 reciprocal lattice vectors
     4.975820517 -0.001911418  0.022539049     0.201093147 -0.022056442 -0.028642137
     1.090340992  9.932955151  0.006090633     0.000076950  0.100671709 -0.008450409
     1.821865925  1.007191860 12.015503182    -0.000377256 -0.000009656  0.083283823
  length of vectors
     4.975871931  9.992621208 12.194504812     0.204316697  0.101025780  0.083284678

VASP's OUTCAR for polymorph S10, relaxed in r2SCAN+D4
  FREE ENERGIE OF THE ION-ELECTRON SYSTEM (eV)
  ---------------------------------------------------
  free  energy   TOTEN  =      -578.02905949 eV
  energy  without entropy=     -578.02905949  energy(sigma->0) =     -578.02905949
  Edisp (eV):   -2.57214
  in kB      -3.41407    -3.41053    -3.36171     0.00134     0.01107     0.06696
  external pressure =       -3.40 kB  Pullay stress =        0.00 kB
 VOLUME and BASIS-vectors are now :
 -----------------------------------------------------------------------------
  energy-cutoff  :      600.00
  volume of cell :      593.54
      direct lattice vectors                 reciprocal lattice vectors
     4.975059546 -0.002974566  0.017428576     0.201089074 -0.022008674 -0.028435107
     1.088049536  9.934859907  0.004986049     0.000089781  0.100650080 -0.008450182
     1.809098579  1.007053851 12.014234444    -0.000291749 -0.000009844  0.083279357
  length of vectors
     4.975090963  9.994264256 12.191342190     0.204278615  0.101004219  0.083279868

VASP's OUTCAR for polymorph S10, relaxed in r2SCAN+rVV10
  FREE ENERGIE OF THE ION-ELECTRON SYSTEM (eV)
  ---------------------------------------------------
  free  energy   TOTEN  =      -565.15649933 eV
  energy  without entropy=     -565.15649933  energy(sigma->0) =     -565.15649933
  in kB      -3.27162    -3.58124    -3.59871     0.01155     0.02645    -0.03826
  external pressure =       -3.48 kB  Pullay stress =        0.00 kB
 VOLUME and BASIS-vectors are now :
 -----------------------------------------------------------------------------
  energy-cutoff  :      600.00
  volume of cell :      588.27
      direct lattice vectors                 reciprocal lattice vectors
     4.965879089  0.010220788  0.087080561     0.201846602 -0.021718337 -0.024389401
     1.071386537  9.925371204  0.028421304    -0.000060243  0.100782437 -0.008393554
     1.553214148  0.997514033 11.966126206    -0.001468746 -0.000081323  0.083766658
  length of vectors
     4.966653060  9.983069188 12.107670495     0.204471465  0.101131375  0.083779573

VASP's OUTCAR for polymorph F2, relaxed in r2SCAN+D3(BJ)
  FREE ENERGIE OF THE ION-ELECTRON SYSTEM (eV)
  ---------------------------------------------------
  free  energy   TOTEN  =      -289.44642624 eV
  energy  without entropy=     -289.44642624  energy(sigma->0) =     -289.44642624
 Edisp (eV)   -1.65079
  in kB      -2.52065    -3.02809    -2.74662    -0.23607     0.05910     0.24519
  external pressure =       -2.77 kB  Pullay stress =        0.00 kB
 VOLUME and BASIS-vectors are now :
 -----------------------------------------------------------------------------
  energy-cutoff  :      600.00
  volume of cell :      274.38
      direct lattice vectors                 reciprocal lattice vectors
     4.854027227 -0.004863217  0.010212437     0.205894589  0.007931065  0.060772040
    -0.279083149  7.208166005  0.004825864     0.000105199  0.138724865  0.016059874
    -2.278277515 -0.905537832  7.836940939    -0.000268369 -0.000095760  0.127511726
  length of vectors
     4.854040407  7.213568316  8.211467012     0.214822542  0.139651419  0.127512044

VASP's OUTCAR for polymorph F2, relaxed in r2SCAN+D4
  FREE ENERGIE OF THE ION-ELECTRON SYSTEM (eV)
  ---------------------------------------------------
  free  energy   TOTEN  =      -289.17513186 eV
  energy  without entropy=     -289.17513186  energy(sigma->0) =     -289.17513186
  Edisp (eV):   -1.37559
  in kB      -2.27441    -3.03033    -2.61442    -0.32125     0.06576     0.33744
  external pressure =       -2.64 kB  Pullay stress =        0.00 kB
 VOLUME and BASIS-vectors are now :
 -----------------------------------------------------------------------------
  energy-cutoff  :      600.00
  volume of cell :      275.11
      direct lattice vectors                 reciprocal lattice vectors
     4.862964272 -0.006245541  0.013180521     0.205481814  0.007969267  0.060623844
    -0.281646826  7.211524894  0.006643092     0.000134669  0.138657433  0.016016193
    -2.277421884 -0.903141543  7.837941706    -0.000345659 -0.000130921  0.127468995
  length of vectors
     4.862986144  7.217025728  8.211920924     0.214386416  0.139579441  0.127469531

VASP's OUTCAR for polymorph F2, relaxed in r2SCAN+rVV10
  FREE ENERGIE OF THE ION-ELECTRON SYSTEM (eV)
  ---------------------------------------------------
  free  energy   TOTEN  =      -282.84435017 eV
  energy  without entropy=     -282.84435017  energy(sigma->0) =     -282.84435017
  in kB      -3.22400    -3.20587    -3.20896    -0.04403    -0.00975     0.02271
  external pressure =       -3.21 kB  Pullay stress =        0.00 kB
 VOLUME and BASIS-vectors are now :
 -----------------------------------------------------------------------------
  energy-cutoff  :      600.00
  volume of cell :      272.94
      direct lattice vectors                 reciprocal lattice vectors
     4.828610396  0.004070630 -0.019460117     0.207335490  0.007979905  0.060369012
    -0.276494002  7.206832052 -0.003028332    -0.000052161  0.138761980  0.016083302
    -2.251386619 -0.911023622  7.852741296     0.000513784  0.000073287  0.127499870
  length of vectors
     4.828651325  7.212134658  8.219747661     0.216092809  0.139690953  0.127500926

VASP's OUTCAR for polymorph S26, relaxed in r2SCAN+D3(BJ)
  FREE ENERGIE OF THE ION-ELECTRON SYSTEM (eV)
  ---------------------------------------------------
  free  energy   TOTEN  =      -289.10961606 eV
  energy  without entropy=     -289.10961606  energy(sigma->0) =     -289.10961606
 Edisp (eV)   -1.44632
  in kB      -2.24384    -2.28200    -2.15018    -0.04330    -0.02559     0.00664
  external pressure =       -2.23 kB  Pullay stress =        0.00 kB
 VOLUME and BASIS-vectors are now :
 -----------------------------------------------------------------------------
  energy-cutoff  :      600.00
  volume of cell :      312.10
      direct lattice vectors                 reciprocal lattice vectors
     5.268912231 -0.004342726 -0.004824554     0.189860923  0.029832191  0.047876951
    -1.220564973  7.766303310  0.001080865     0.000150767  0.128778301  0.048736421
    -1.470499214 -2.885671214  7.629479830     0.000120039  0.000000621  0.131093905
  length of vectors
     5.268916230  7.861631327  8.288451531     0.198063959  0.137692092  0.131093960

VASP's OUTCAR for polymorph S26, relaxed in r2SCAN+D4
  FREE ENERGIE OF THE ION-ELECTRON SYSTEM (eV)
  ---------------------------------------------------
  free  energy   TOTEN  =      -288.89158789 eV
  energy  without entropy=     -288.89158789  energy(sigma->0) =     -288.89158789
  Edisp (eV):   -1.22474
  in kB      -2.32087    -2.28602    -2.21685    -0.04525    -0.00744     0.00401
  external pressure =       -2.27 kB  Pullay stress =        0.00 kB
 VOLUME and BASIS-vectors are now :
 -----------------------------------------------------------------------------
  energy-cutoff  :      600.00
  volume of cell :      312.93
      direct lattice vectors                 reciprocal lattice vectors
     5.271927803 -0.005307660 -0.006527579     0.189773249  0.029799397  0.047904601
    -1.222680248  7.779231244  0.004500621     0.000189675  0.128549064  0.048663948
    -1.473277377 -2.887146719  7.632332910     0.000162192 -0.000050317  0.131033813
  length of vectors
     5.271934516  7.874732122  8.292084662     0.197981668  0.137452092  0.131033923

VASP's OUTCAR for polymorph S26, relaxed in r2SCAN+rVV10
  FREE ENERGIE OF THE ION-ELECTRON SYSTEM (eV)
  ---------------------------------------------------
  free  energy   TOTEN  =      -282.39593815 eV
  energy  without entropy=     -282.39593815  energy(sigma->0) =     -282.39593815
  in kB      -1.84918    -1.82919    -1.76326    -0.04654    -0.18105     0.04898
  external pressure =       -1.81 kB  Pullay stress =        0.00 kB
 VOLUME and BASIS-vectors are now :
 -----------------------------------------------------------------------------
  energy-cutoff  :      600.00
  volume of cell :      310.57
      direct lattice vectors                 reciprocal lattice vectors
     5.261250071  0.012265745  0.013985823     0.189870262  0.030175527  0.048259202
    -1.230472412  7.741662496  0.000442941    -0.000430791  0.129099957  0.048834695
    -1.477291780 -2.886179480  7.616905156    -0.000348606 -0.000062914  0.131195466
  length of vectors
     5.261282958  7.838839248  8.278264742     0.198217631  0.138028301  0.131195945

VASP's OUTCAR for polymorph F3, relaxed in r2SCAN+D3(BJ)
  FREE ENERGIE OF THE ION-ELECTRON SYSTEM (eV)
  ---------------------------------------------------
  free  energy   TOTEN  =      -578.39148913 eV
  energy  without entropy=     -578.39148913  energy(sigma->0) =     -578.39148913
 Edisp (eV)   -3.13163
  in kB      -2.83229    -2.83818    -2.90296    -0.08185     0.02550     0.02919
  external pressure =       -2.86 kB  Pullay stress =        0.00 kB
 VOLUME and BASIS-vectors are now :
 -----------------------------------------------------------------------------
  energy-cutoff  :      600.00
  volume of cell :      576.59
      direct lattice vectors                 reciprocal lattice vectors
     5.037206484 -0.002164985  0.005829956     0.198480220  0.019841982  0.044100978
    -0.981139746  9.826739325 -0.005558778     0.000028910  0.101773291  0.012815430
    -2.441301871 -1.465890210 11.646823228    -0.000099338  0.000038642  0.085844364
  length of vectors
     5.037210323  9.875599823 11.989882412     0.204286559  0.102576990  0.085844430

VASP's OUTCAR for polymorph F3, relaxed in r2SCAN+D4
  FREE ENERGIE OF THE ION-ELECTRON SYSTEM (eV)
  ---------------------------------------------------
  free  energy   TOTEN  =      -577.90031600 eV
  energy  without entropy=     -577.90031600  energy(sigma->0) =     -577.90031600
  Edisp (eV):   -2.63264
  in kB      -2.92220    -2.93900    -2.98366    -0.07541     0.02324     0.04337
  external pressure =       -2.95 kB  Pullay stress =        0.00 kB
 VOLUME and BASIS-vectors are now :
 -----------------------------------------------------------------------------
  energy-cutoff  :      600.00
  volume of cell :      578.24
      direct lattice vectors                 reciprocal lattice vectors
     5.039597054 -0.002387977  0.007667695     0.198371083  0.019840154  0.043957498
    -0.982038221  9.833886416 -0.006775577     0.000028711  0.101700884  0.012802972
    -2.438162546 -1.467856180 11.665437305    -0.000130373  0.000046029  0.085701862
  length of vectors
     5.039603452  9.882801577 12.007567026     0.204149406  0.102503594  0.085701973

VASP's OUTCAR for polymorph F3, relaxed in r2SCAN+rVV10
  FREE ENERGIE OF THE ION-ELECTRON SYSTEM (eV)
  ---------------------------------------------------
  free  energy   TOTEN  =      -565.10596162 eV
  energy  without entropy=     -565.10596162  energy(sigma->0) =     -565.10596162
  in kB      -1.68460    -1.98584    -2.11588     0.01283     0.03209     0.00615
  external pressure =       -1.93 kB  Pullay stress =        0.00 kB
 VOLUME and BASIS-vectors are now :
 -----------------------------------------------------------------------------
  energy-cutoff  :      600.00
  volume of cell :      573.72
      direct lattice vectors                 reciprocal lattice vectors
     5.033382262 -0.000561986 -0.004978853     0.198719564  0.019703410  0.044277959
    -0.975073260  9.815444378  0.008320243     0.000024120  0.101871731  0.012885921
    -2.442193806 -1.468501047 11.614044068     0.000085172 -0.000064534  0.086112403
  length of vectors
     5.033384756  9.863761221 11.958546129     0.204543949  0.102683480  0.086112469

VASP's OUTCAR for polymorph S19, relaxed in r2SCAN+D3(BJ)
  FREE ENERGIE OF THE ION-ELECTRON SYSTEM (eV)
  ---------------------------------------------------
  free  energy   TOTEN  =      -289.27088302 eV
  energy  without entropy=     -289.27088302  energy(sigma->0) =     -289.27088302
 Edisp (eV)   -1.50384
  in kB      -2.33129    -2.43923    -2.39527    -0.00203    -0.02685     0.00202
  external pressure =       -2.39 kB  Pullay stress =        0.00 kB
 VOLUME and BASIS-vectors are now :
 -----------------------------------------------------------------------------
  energy-cutoff  :      600.00
  volume of cell :      299.06
      direct lattice vectors                 reciprocal lattice vectors
     6.106751766 -0.001712754  0.000652131     0.163745281 -0.035813740 -0.020120373
     1.459891939  6.675617980 -0.001413106     0.000042042  0.149789612 -0.000282710
     0.904338621  0.013591184  7.335571346    -0.000014549  0.000032039  0.136323767
  length of vectors
     6.106752041  6.833385828  7.391117644     0.168819342  0.149789884  0.136323772

VASP's OUTCAR for polymorph S19, relaxed in r2SCAN+D4
  FREE ENERGIE OF THE ION-ELECTRON SYSTEM (eV)
  ---------------------------------------------------
  free  energy   TOTEN  =      -289.03205884 eV
  energy  without entropy=     -289.03205884  energy(sigma->0) =     -289.03205884
  Edisp (eV):   -1.26168
  in kB      -2.36220    -2.45985    -2.38627    -0.01157    -0.03913     0.00714
  external pressure =       -2.40 kB  Pullay stress =        0.00 kB
 VOLUME and BASIS-vectors are now :
 -----------------------------------------------------------------------------
  energy-cutoff  :      600.00
  volume of cell :      299.73
      direct lattice vectors                 reciprocal lattice vectors
     6.109458659 -0.002892354  0.000247892     0.163664504 -0.035769332 -0.020073309
     1.459249227  6.677145375 -0.000484668     0.000070907  0.149749081 -0.000305222
     0.904250666  0.014546115  7.346742314    -0.000005518  0.000011086  0.136115408
  length of vectors
     6.109459349  6.834740587  7.402195855     0.168725969  0.149749408  0.136115409

VASP's OUTCAR for polymorph S19, relaxed in r2SCAN+rVV10
  FREE ENERGIE OF THE ION-ELECTRON SYSTEM (eV)
  ---------------------------------------------------
  free  energy   TOTEN  =      -282.60418866 eV
  energy  without entropy=     -282.60418866  energy(sigma->0) =     -282.60418866
  in kB      -1.91566    -2.13769    -1.59536    -0.22407    -0.18550    -0.14777
  external pressure =       -1.88 kB  Pullay stress =        0.00 kB
 VOLUME and BASIS-vectors are now :
 -----------------------------------------------------------------------------
  energy-cutoff  :      600.00
  volume of cell :      298.16
      direct lattice vectors                 reciprocal lattice vectors
     6.099371899  0.017520646 -0.002525083     0.164044598 -0.035388602 -0.020205802
     1.440830318  6.677810744  0.002080683    -0.000430535  0.149842651 -0.000258045
     0.905464438  0.015215242  7.324535119     0.000056676 -0.000054766  0.136520544
  length of vectors
     6.099397586  6.831482465  7.380305689     0.169030345  0.149843492  0.136520566

VASP's OUTCAR for polymorph S48, relaxed in r2SCAN+D3(BJ)
  FREE ENERGIE OF THE ION-ELECTRON SYSTEM (eV)
  ---------------------------------------------------
  free  energy   TOTEN  =      -577.96969728 eV
  energy  without entropy=     -577.96969728  energy(sigma->0) =     -577.96969728
 Edisp (eV)   -2.94413
  in kB      -2.91413    -2.98757    -2.84005    -0.00900    -0.06494     0.01156
  external pressure =       -2.91 kB  Pullay stress =        0.00 kB
 VOLUME and BASIS-vectors are now :
 -----------------------------------------------------------------------------
  energy-cutoff  :      600.00
  volume of cell :      613.92
      direct lattice vectors                 reciprocal lattice vectors
     7.675933995 -0.000745094 -0.005858097     0.130271507 -0.024060359 -0.004538483
     1.456310230  7.886194297 -0.006375611     0.000010609  0.126800116 -0.002226583
     0.386190647  0.178045500 10.141228937     0.000075258  0.000065818  0.098603357
  length of vectors
     7.675936266  8.019534938 10.150141269     0.132552496  0.126819664  0.098603408

VASP's OUTCAR for polymorph S48, relaxed in r2SCAN+D4
  FREE ENERGIE OF THE ION-ELECTRON SYSTEM (eV)
  ---------------------------------------------------
  free  energy   TOTEN  =      -577.52268884 eV
  energy  without entropy=     -577.52268884  energy(sigma->0) =     -577.52268884
  Edisp (eV):   -2.49114
  in kB      -3.00689    -3.09478    -2.94268    -0.01017    -0.07168     0.01109
  external pressure =       -3.01 kB  Pullay stress =        0.00 kB
 VOLUME and BASIS-vectors are now :
 -----------------------------------------------------------------------------
  energy-cutoff  :      600.00
  volume of cell :      615.29
      direct lattice vectors                 reciprocal lattice vectors
     7.681844280 -0.001310730 -0.007433992     0.130168606 -0.024040872 -0.004510199
     1.456850674  7.889508538 -0.007637716     0.000019488  0.126744870 -0.002208915
     0.384401960  0.176861239 10.151473942     0.000095338  0.000077754  0.098502898
  length of vectors
     7.681847989  8.022893318 10.160288774     0.132446863  0.126764119  0.098502975

VASP's OUTCAR for polymorph S48, relaxed in r2SCAN+rVV10
  FREE ENERGIE OF THE ION-ELECTRON SYSTEM (eV)
  ---------------------------------------------------
  free  energy   TOTEN  =      -564.54755954 eV
  energy  without entropy=     -564.54755954  energy(sigma->0) =     -564.54755954
  in kB      -3.21569    -3.41527    -3.17178     0.25020    -0.14161    -0.06439
  external pressure =       -3.27 kB  Pullay stress =        0.00 kB
 VOLUME and BASIS-vectors are now :
 -----------------------------------------------------------------------------
  energy-cutoff  :      600.00
  volume of cell :      610.86
      direct lattice vectors                 reciprocal lattice vectors
     7.666275695 -0.004782878  0.018635626     0.130436864 -0.024167310 -0.004322208
     1.460156888  7.879986668  0.004674375     0.000084755  0.126889427 -0.002299786
     0.368975455  0.183021363 10.111699023    -0.000240431 -0.000014118  0.098904377
  length of vectors
     7.666299837  8.014129389 10.120083836     0.132727223  0.126910295  0.098904671

VASP's OUTCAR for polymorph S20, relaxed in r2SCAN+D3(BJ)
  FREE ENERGIE OF THE ION-ELECTRON SYSTEM (eV)
  ---------------------------------------------------
  free  energy   TOTEN  =      -289.14090071 eV
  energy  without entropy=     -289.14090071  energy(sigma->0) =     -289.14090071
 Edisp (eV)   -1.52413
  in kB      -3.10684    -3.07785    -3.03391    -0.04292     0.03358     0.16096
  external pressure =       -3.07 kB  Pullay stress =        0.00 kB
 VOLUME and BASIS-vectors are now :
 -----------------------------------------------------------------------------
  energy-cutoff  :      600.00
  volume of cell :      296.33
      direct lattice vectors                 reciprocal lattice vectors
     4.965789944 -0.002942080  0.021669472     0.201475946 -0.023213836 -0.025636190
     0.575988269  4.998397200  0.000616738     0.000172950  0.200045742 -0.012472966
     1.605487189  0.743356917 11.944477053    -0.000365523  0.000031785  0.083767854
  length of vectors
     4.965838096  5.031474678 12.074796093     0.204422731  0.200434287  0.083768658

VASP's OUTCAR for polymorph S20, relaxed in r2SCAN+D4
  FREE ENERGIE OF THE ION-ELECTRON SYSTEM (eV)
  ---------------------------------------------------
  free  energy   TOTEN  =      -288.90432108 eV
  energy  without entropy=     -288.90432108  energy(sigma->0) =     -288.90432108
  Edisp (eV):   -1.28183
  in kB      -3.34229    -3.32180    -3.50725    -0.10215    -0.02039     0.16199
  external pressure =       -3.39 kB  Pullay stress =        0.00 kB
 VOLUME and BASIS-vectors are now :
 -----------------------------------------------------------------------------
  energy-cutoff  :      600.00
  volume of cell :      297.64
      direct lattice vectors                 reciprocal lattice vectors
     4.970889332 -0.005238710  0.029056424     0.201298060 -0.023121278 -0.025863583
     0.574269207  5.000070057 -0.000337629     0.000283009  0.199963859 -0.012364041
     1.624431141  0.738611705 11.982763326    -0.000488110  0.000061700  0.083515572
  length of vectors
     4.970977014  5.032940076 12.114905724     0.204265580  0.200345937  0.083517021

VASP's OUTCAR for polymorph S20, relaxed in r2SCAN+rVV10
  FREE ENERGIE OF THE ION-ELECTRON SYSTEM (eV)
  ---------------------------------------------------
  free  energy   TOTEN  =      -282.46875226 eV
  energy  without entropy=     -282.46875226  energy(sigma->0) =     -282.46875226
  in kB      -3.64342    -3.73511    -3.42482    -0.13143     0.08969     0.18480
  external pressure =       -3.60 kB  Pullay stress =        0.00 kB
 VOLUME and BASIS-vectors are now :
 -----------------------------------------------------------------------------
  energy-cutoff  :      600.00
  volume of cell :      294.34
      direct lattice vectors                 reciprocal lattice vectors
     4.958100380  0.038569025  0.104702910     0.202297858 -0.021494802 -0.020859548
     0.538061817  5.000028867  0.065875035    -0.001337170  0.200280501 -0.010456233
     1.295835895  0.630819332 11.917108049    -0.001769984 -0.000918253  0.084154046
  length of vectors
     4.959355770  5.029327859 12.003940517     0.204503229  0.200557722  0.084177666

VASP's OUTCAR for polymorph S80, relaxed in r2SCAN+D3(BJ)
  FREE ENERGIE OF THE ION-ELECTRON SYSTEM (eV)
  ---------------------------------------------------
  free  energy   TOTEN  =      -577.77052964 eV
  energy  without entropy=     -577.77052964  energy(sigma->0) =     -577.77052964
 Edisp (eV)   -2.97848
  in kB      -3.47410    -3.50548    -3.47288    -0.00160    -0.09517     0.00588
  external pressure =       -3.48 kB  Pullay stress =        0.00 kB
 VOLUME and BASIS-vectors are now :
 -----------------------------------------------------------------------------
  energy-cutoff  :      600.00
  volume of cell :      606.34
      direct lattice vectors                 reciprocal lattice vectors
     7.772955695  0.002048272 -0.007913277     0.128650967 -0.025189798 -0.006739577
     1.528898173  7.810635766 -0.008028845    -0.000040610  0.128031561 -0.006750177
     0.626292307  0.526717745  9.986561544     0.000101909  0.000082973  0.100123798
  length of vectors
     7.772959993  7.958870847 10.020034187     0.131266976  0.128209388  0.100123884

VASP's OUTCAR for polymorph S80, relaxed in r2SCAN+D4
  FREE ENERGIE OF THE ION-ELECTRON SYSTEM (eV)
  ---------------------------------------------------
  free  energy   TOTEN  =      -577.31529279 eV
  energy  without entropy=     -577.31529279  energy(sigma->0) =     -577.31529279
  Edisp (eV):   -2.51549
  in kB      -3.63401    -3.72273    -3.65813     0.03121    -0.14244    -0.07653
  external pressure =       -3.67 kB  Pullay stress =        0.00 kB
 VOLUME and BASIS-vectors are now :
 -----------------------------------------------------------------------------
  energy-cutoff  :      600.00
  volume of cell :      608.08
      direct lattice vectors                 reciprocal lattice vectors
     7.781642314  0.003871485 -0.012992927     0.128509003 -0.025207234 -0.006657119
     1.532438321  7.815652708 -0.011846461    -0.000074839  0.127952891 -0.006696408
     0.620601260  0.523583331  9.997531883     0.000166923  0.000118857  0.100008101
  length of vectors
     7.781654124  7.964479569 10.030450099     0.131126983  0.128128021  0.100008311

VASP's OUTCAR for polymorph S80, relaxed in r2SCAN+rVV10
  FREE ENERGIE OF THE ION-ELECTRON SYSTEM (eV)
  ---------------------------------------------------
  free  energy   TOTEN  =      -564.38284452 eV
  energy  without entropy=     -564.38284452  energy(sigma->0) =     -564.38284452
  in kB      -2.55195    -2.55150    -2.70317    -0.06579     0.11441    -0.15212
  external pressure =       -2.60 kB  Pullay stress =        0.00 kB
 VOLUME and BASIS-vectors are now :
 -----------------------------------------------------------------------------
  energy-cutoff  :      600.00
  volume of cell :      602.70
      direct lattice vectors                 reciprocal lattice vectors
     7.753635382 -0.060300444  0.094089064     0.128835093 -0.026135313 -0.005487436
     1.582991784  7.787342791  0.076585030     0.001069230  0.128254337 -0.005915921
     0.517362327  0.455831659  9.975719383    -0.001223356 -0.000738124  0.100340571
  length of vectors
     7.754440697  7.946976532  9.999521163     0.131573735  0.128395157  0.100350743

VASP's OUTCAR for Al2O3, relaxed in r2SCAN+D3(BJ)
  FREE ENERGIE OF THE ION-ELECTRON SYSTEM (eV)
  ---------------------------------------------------
  free  energy   TOTEN  =       -97.45329268 eV
  energy  without entropy=      -97.45329268  energy(sigma->0) =      -97.45329268
 Edisp (eV)   -1.12906
  in kB      -2.10877    -2.10877    -2.15908    -0.00000     0.00000     0.00000
  external pressure =       -2.13 kB  Pullay stress =        0.00 kB
 VOLUME and BASIS-vectors are now :
 -----------------------------------------------------------------------------
  energy-cutoff  :      600.00
  volume of cell :       84.09
      direct lattice vectors                 reciprocal lattice vectors
    -4.743304287  0.000000000  0.000000000    -0.210823498 -0.121719003  0.154469414
     2.371652143 -4.107822010  0.000000000     0.000000000 -0.243438006  0.077234707
     2.371652143  1.369274003  4.315849000     0.000000000  0.000000000  0.231704121
  length of vectors
     4.743304287  4.743304287  5.111379244     0.288310358  0.255396286  0.231704121

VASP's OUTCAR for Al2O3, relaxed in r2SCAN+D4
  FREE ENERGIE OF THE ION-ELECTRON SYSTEM (eV)
  ---------------------------------------------------
  free  energy   TOTEN  =       -97.36497796 eV
  energy  without entropy=      -97.36497796  energy(sigma->0) =      -97.36497796
  Edisp (eV):   -1.03936
  in kB      -2.10287    -2.10287    -2.16619    -0.00000     0.00000     0.00000
  external pressure =       -2.12 kB  Pullay stress =        0.00 kB
 VOLUME and BASIS-vectors are now :
 -----------------------------------------------------------------------------
  energy-cutoff  :      600.00
  volume of cell :       84.21
      direct lattice vectors                 reciprocal lattice vectors
    -4.745369619  0.000000000  0.000000000    -0.210731741 -0.121666027  0.154395241
     2.372684810 -4.109610641 -0.000000000     0.000000000 -0.243332054  0.077197621
     2.372684810  1.369870214  4.317922378     0.000000000  0.000000000  0.231592862
  length of vectors
     4.745369619  4.745369619  5.113768794     0.288181157  0.255284080  0.231592862

VASP's OUTCAR for Al2O3, relaxed in r2SCAN+rVV10
  FREE ENERGIE OF THE ION-ELECTRON SYSTEM (eV)
  ---------------------------------------------------
  free  energy   TOTEN  =       -95.10551236 eV
  energy  without entropy=      -95.10551236  energy(sigma->0) =      -95.10551236
  in kB      -1.89757    -1.89757    -2.09884     0.00000    -0.00000     0.00000
  external pressure =       -1.96 kB  Pullay stress =        0.00 kB
 VOLUME and BASIS-vectors are now :
 -----------------------------------------------------------------------------
  energy-cutoff  :      600.00
  volume of cell :       84.42
      direct lattice vectors                 reciprocal lattice vectors
    -4.749722713  0.000000000 -0.000000000    -0.210538606 -0.121554521  0.154279102
     2.374861356 -4.113380530 -0.000000000    -0.000000000 -0.243109042  0.077139551
     2.374861356  1.371126843  4.321172848    -0.000000000 -0.000000000  0.231418653
  length of vectors
     4.749722713  4.749722713  5.117859910     0.287930630  0.255053948  0.231418653

VASP's OUTCAR for AlF3, relaxed in r2SCAN+D3(BJ)
  FREE ENERGIE OF THE ION-ELECTRON SYSTEM (eV)
  ---------------------------------------------------
  free  energy   TOTEN  =       -63.56285820 eV
  energy  without entropy=      -63.56285820  energy(sigma->0) =      -63.56285820
 Edisp (eV)   -0.41971
  in kB      -3.92265    -3.92265    -4.02703     0.00000     0.00000     0.00000
  external pressure =       -3.96 kB  Pullay stress =        0.00 kB
 VOLUME and BASIS-vectors are now :
 -----------------------------------------------------------------------------
  energy-cutoff  :      600.00
  volume of cell :       84.07
      direct lattice vectors                 reciprocal lattice vectors
    -4.832159187  0.000000000 -0.000000000    -0.206946825 -0.119480805  0.160352790
     2.416079594 -4.184772611  0.000000000    -0.000000000 -0.238961610  0.080176395
     2.416079594  1.394924204  4.157499635    -0.000000000  0.000000000  0.240529185
  length of vectors
     4.832159187  4.832159187  5.006801110     0.287777116  0.252053378  0.240529185

VASP's OUTCAR for AlF3, relaxed in r2SCAN+D4
  FREE ENERGIE OF THE ION-ELECTRON SYSTEM (eV)
  ---------------------------------------------------
  free  energy   TOTEN  =       -63.55303992 eV
  energy  without entropy=      -63.55303992  energy(sigma->0) =      -63.55303992
  Edisp (eV):   -0.40910
  in kB      -3.94677    -3.94677    -4.02184     0.00000     0.00000    -0.00000
  external pressure =       -3.97 kB  Pullay stress =        0.00 kB
 VOLUME and BASIS-vectors are now :
 -----------------------------------------------------------------------------
  energy-cutoff  :      600.00
  volume of cell :       84.23
      direct lattice vectors                 reciprocal lattice vectors
    -4.836843499  0.000000000 -0.000000000    -0.206746404 -0.119365092  0.160352873
     2.418421749 -4.188829344  0.000000000    -0.000000000 -0.238730184  0.080176437
     2.418421749  1.396276448  4.157497481    -0.000000000  0.000000000  0.240529310
  length of vectors
     4.836843499  4.836843499  5.008306798     0.287585022  0.251833996  0.240529310

VASP's OUTCAR for AlF3, relaxed in r2SCAN+rVV10
  FREE ENERGIE OF THE ION-ELECTRON SYSTEM (eV)
  ---------------------------------------------------
  free  energy   TOTEN  =       -61.48829037 eV
  energy  without entropy=      -61.48829037  energy(sigma->0) =      -61.48829037
  in kB      -4.20419    -4.20419    -4.88398     0.00000    -0.00000    -0.00000
  external pressure =       -4.43 kB  Pullay stress =        0.00 kB
 VOLUME and BASIS-vectors are now :
 -----------------------------------------------------------------------------
  energy-cutoff  :      600.00
  volume of cell :       83.16
      direct lattice vectors                 reciprocal lattice vectors
    -2.401653416  4.159785739  0.000000000    -0.208189906  0.120198499  0.080085690
     2.401653416  4.159785739  0.000000000     0.208189906  0.120198499 -0.160171379
    -2.401653416 -1.386595246 -4.162208436     0.000000000  0.000000000 -0.240257069
  length of vectors
     4.803306833  4.803306833  5.001456246     0.253385939  0.288869498  0.240257069
